# A search for the voltage window for F1-1: Na4SrTe2F2

Its self-consistent runs, the preliminary ones and those for corrections included. Energies and band edges depend on the cutoff and k-points, and different programs and functionals share no zero
| Program | Functional | Cutoff (eV) | Cell | Å³/atom | k-points | Energy (eV) | Pressure (GPa) | Largest force (eV/Å) |
| --- | --- | --- | --- | --- | --- | --- | --- | --- |
| VASP | r2scan+rvv10 (spin) | 500 | Sr1F2 | 16.284 | 10 | −38.01568 |  | 0.0000 |
| VASP | r2scan+rvv10 | 600 | Sr1F2 | 15.960 | 8 | −38.01176 | 0.040 | 0.0000 |
| VASP | r2scan+rvv10 | 600 | Sr1F2 | 15.960 | 22 | −38.01267 | 0.046 | 0.0000 |
| VASP | r2scan+rvv10 (spin) | 500 | Sr1Te1 | 37.792 | 8 | −48.85987 |  | 0.0000 |
| VASP | r2scan+rvv10 | 600 | Sr1Te1 | 37.225 | 8 | −48.86227 | −0.003 | 0.0000 |
| VASP | r2scan+rvv10 | 600 | Sr1Te1 | 37.225 | 20 | −48.87360 | −0.071 | 0.0000 |
| VASP | r2scan+rvv10 (spin) | 500 | Na3Te1F1 | 20.095 | 8 | −47.29690 |  | 0.0000 |
| VASP | r2scan+rvv10 | 600 | Na3Te1F1 | 19.891 | 6 | −47.28407 | −0.008 | 0.0000 |
| VASP | r2scan+rvv10 | 600 | Na3Te1F1 | 19.891 | 19 | −47.29899 | 0.017 | 0.0000 |
| VASP | r2scan+rvv10 (spin) | 500 | Na12Sr1 | 40.278 | 6 | −58.44889 |  | 0.0117 |
| VASP | r2scan+rvv10 | 600 | Na12Sr1 | 38.674 | 8 | −58.70867 | −0.001 | 0.0014 |
| VASP | r2scan+rvv10 | 600 | Na12Sr1 | 38.665 | 8 | −58.70894 | −0.006 | 0.0011 |
| VASP | r2scan+rvv10 | 600 | Na12Sr1 | 38.665 | 17 | −58.55272 | 0.046 | 0.0150 |
| VASP | r2scan+rvv10 | 600 | Na12Sr1 | 38.743 | 17 | −58.63734 | 0.004 | 0.0040 |
| VASP | r2scan+rvv10 (spin) | 500 | Na11Sr1 | 40.066 | 6 | −55.42631 |  | 0.0264 |
| VASP | r2scan+rvv10 | 600 | Na11Sr1 | 39.322 | 8 | −55.34624 | −0.020 | 0.0051 |
| VASP | r2scan+rvv10 | 600 | Na11Sr1 | 39.322 | 24 | −55.28414 | 0.009 | 0.0017 |
| VASP | r2scan+rvv10 (spin) | 500 | Na2Te1 | 31.950 | 8 | −35.13751 |  | 0.0000 |
| VASP | r2scan+rvv10 | 600 | Na2Te1 | 31.648 | 4 | −35.10225 | −0.007 | 0.0000 |
| VASP | r2scan+rvv10 | 600 | Na2Te1 | 31.648 | 16 | −35.14547 | −0.074 | 0.0000 |
| VASP | r2scan+rvv10 (spin) | 500 | Na12Te36 | 32.984 | 2 | −970.96861 |  | 0.1124 |
| VASP | r2scan+rvv10 | 600 | Na12Te36 | 31.559 | 2 | −971.21063 | 0.017 | 0.0146 |
| VASP | r2scan+rvv10 | 600 | Na12Te36 | 31.559 | 7 | −971.24126 | −0.015 | 0.0323 |
